# A pull to the peak of the stress for F2-1: Y2Si3Se3F30

Its self-consistent runs. A gap that is reported also takes in k-points off these meshes
| Program | Functional | Cutoff (eV) | Cell | Å³/atom | k-points | Energy (eV) | Band edges on its mesh (eV) | Pressure (GPa) | Largest force (eV/Å) |
| --- | --- | --- | --- | --- | --- | --- | --- | --- | --- |
| Our DFT code | r2scan+rvv10 | 500 | Y2Si3Se3F30 | 14.206 | 18 | −50371.33062 | 0.4247 5.9953 | −0.096 | 0.0017 |
| Our DFT code | r2scan+rvv10 | 500 | Y2Si3Se3F30 | 14.348 | 18 | −50371.31942 | 0.3359 5.8854 | −0.420 | 0.0018 |
| Our DFT code | r2scan+rvv10 | 500 | Y2Si3Se3F30 | 14.348 | 18 | −50371.32560 | 0.3231 5.8990 | −0.242 | 0.0019 |
| Our DFT code | r2scan+rvv10 | 500 | Y2Si3Se3F30 | 14.205 | 18 | −50371.32719 | 0.4233 5.9877 | −0.187 | 0.0015 |
| Our DFT code | r2scan+rvv10 | 500 | Y2Si3Se3F30 | 14.205 | 18 | −50371.32839 | 0.4315 6.0063 | −0.097 | 0.0011 |
| Our DFT code | r2scan+rvv10 | 500 | Y2Si3Se3F30 | 14.205 | 18 | −50371.32241 | 0.4419 6.0024 | −0.119 | 0.0023 |
| Our DFT code | r2scan+rvv10 | 500 | Y2Si3Se3F30 | 14.186 | 18 | −50371.33111 | 0.4388 6.0074 | −0.088 | 0.0015 |
| Our DFT code | r2scan+rvv10 | 500 | Y2Si3Se3F30 | 14.300 | 18 | −50371.27125 | 0.3402 5.9492 | −0.137 | 0.0018 |
| Our DFT code | r2scan+rvv10 | 500 | Y2Si3Se3F30 | 14.418 | 18 | −50371.27361 | 0.2559 5.8677 | −0.295 | 0.0018 |
| Our DFT code | r2scan+rvv10 | 500 | Y2Si3Se3F30 | 14.414 | 18 | −50371.27365 | 0.2596 5.8698 | −0.290 | 0.0020 |
| Our DFT code | r2scan+rvv10 | 500 | Y2Si3Se3F30 | 14.701 | 18 | −50371.12741 | 0.0647 5.6984 | −0.449 | 0.0021 |
| Our DFT code | r2scan+rvv10 | 500 | Y2Si3Se3F30 | 14.712 | 18 | −50371.12784 | 0.0526 5.6953 | −0.434 | 0.0022 |
| Our DFT code | r2scan+rvv10 | 500 | Y2Si3Se3F30 | 14.992 | 18 | −50370.96658 | −0.1157 5.5561 | −0.378 | 0.0015 |
| Our DFT code | r2scan+rvv10 | 500 | Y2Si3Se3F30 | 15.002 | 18 | −50370.96734 | −0.1189 5.5531 | −0.385 | 0.0020 |
| Our DFT code | r2scan+rvv10 | 500 | Y2Si3Se3F30 | 15.005 | 18 | −50370.96737 | −0.1190 5.5529 | −0.387 | 0.0015 |
| Our DFT code | r2scan+rvv10 | 500 | Y2Si3Se3F30 | 14.565 | 18 | −50371.20749 | 0.1509 5.7819 | −0.379 | 0.0024 |
| Our DFT code | r2scan+rvv10 | 500 | Y2Si3Se3F30 | 14.562 | 18 | −50371.20749 | 0.1533 5.7827 | −0.381 | 0.0019 |
| Our DFT code | r2scan+rvv10 | 500 | Y2Si3Se3F30 | 14.860 | 18 | −50371.04471 | −0.0396 5.6161 | −0.435 | 0.0013 |
| Our DFT code | r2scan+rvv10 | 500 | Y2Si3Se3F30 | 14.850 | 18 | −50371.04471 | −0.0328 5.6230 | −0.422 | 0.0016 |
| Our DFT code | r2scan+rvv10 | 500 | Y2Si3Se3F30 | 14.637 | 18 | −50371.16894 | 0.1019 5.7384 | −0.413 | 0.0005 |
